# Phonons of Au in DFT: KRb3Ca6Au2F18

Calculated with VASP (r²SCAN+rVV10) and phonopy.

## The displacements

| Run | Atom | Displacement (Å) | Energy above the undisplaced cell (meV) | Restoring force over displacement (eV/Å²) | Electronic steps |
| --- | --- | --- | --- | --- | --- |
| 1 | Au 1 | −0.0047 −0.0189 −0.0047 | 1.23 | 6.080 | 9 |
| 2 | Au 1 | 0.0047 0.0189 0.0047 | 1.23 | 6.103 | 9 |

## The run that the report quotes

```
DAV:   3    -0.133454559903E+04   -0.18280E-01   -0.39256E-01 22796   0.296E+00    0.123E+00
DAV:   4    -0.133452301640E+04    0.22583E-01   -0.93340E-02 22792   0.198E+00    0.185E-01
DAV:   5    -0.133452383312E+04   -0.81672E-03   -0.37565E-03 22934   0.471E-01    0.103E-01
DAV:   6    -0.133452396319E+04   -0.13007E-03   -0.23660E-04 24232   0.104E-01    0.297E-02
DAV:   7    -0.133452399073E+04   -0.27539E-04   -0.19019E-05 19968   0.285E-02    0.104E-02
DAV:   8    -0.133452399487E+04   -0.41374E-05   -0.12908E-06  8888   0.113E-02    0.751E-03
DAV:   9    -0.133452399512E+04   -0.25705E-06   -0.10597E-06  8120   0.749E-03
   1 F= -.13345240E+04 E0= -.13345023E+04  d E =-.434809E-01
```

```
  FREE ENERGIE OF THE ION-ELECTRON SYSTEM (eV)
  ---------------------------------------------------
  free  energy   TOTEN  =     -1334.52399512 eV

  energy  without entropy=    -1334.48051421  energy(sigma->0) =    -1334.50225467
 POSITION                                       TOTAL-FORCE (eV/Angst)
 -----------------------------------------------------------------------------------
     -6.14942      0.01886      0.00471        -0.027092     -0.115928     -0.027092
     -6.15414      2.05138      2.05138        -0.001949      0.023516      0.027302
     -2.05138    -10.25690      2.05138         0.000036     -0.000800     -0.001634
     -2.05138     -8.20552      4.10276        -0.000064      0.001438     -0.000064
     -2.05138      0.00000      0.00000         0.000388     -0.000865     -0.000008
     -4.10276      0.00000      2.05138         0.009497     -0.007897      0.009497
     -6.15414     -6.15414      2.05138        -0.000031     -0.001205      0.000853
     -6.15414     -4.10276      4.10276        -0.000959      0.011930     -0.017645
     -6.15414      4.10276      0.00000         0.000216      0.005241      0.000216
     -2.05138     -8.20552     -0.00000         0.024798      0.021928     -0.001488
     -4.10276     -8.20552      2.05138        -0.000702      0.000504     -0.000702
     -4.10276     -6.15414      4.10276        -0.000455     -0.006734     -0.000649
     -4.10276      2.05138      0.00000         0.027302      0.023516     -0.001949
     -6.15414     -4.10276     -0.00000         0.000086      0.005245      0.000086
     -6.15414     -2.05138      2.05138        -0.000681      0.011644     -0.016443
     -4.10276     -6.15414     -0.00000         0.000853     -0.001205     -0.000031
     -4.10276     -4.10276      2.05138        -0.000163      0.000977     -0.000163
     -4.10276     -2.05138      4.10276         0.000507     -0.000864     -0.001996
     -2.05138     -6.15414      2.05138        -0.000649     -0.006734     -0.000455
     -2.05138     -4.10276      4.10276        -0.000848      0.000618     -0.000848
     -4.10276    -10.25690      4.10276        -0.001634     -0.000800      0.000036
     -6.15414      0.00000      4.10276        -0.000008     -0.000865      0.000388
     -2.05138    -12.30827      4.10276         0.009123     -0.007299      0.009123
     -2.05138     -4.10276     -0.00000        -0.017645      0.011930     -0.000959
     -6.15414     -8.20552      4.10276        -0.001488      0.021928      0.024798
     -4.10276     -2.05138     -0.00000        -0.016443      0.011644     -0.000681
     -2.05138     -2.05138      2.05138        -0.001996     -0.000864      0.000507
 -----------------------------------------------------------------------------------
    total drift:                                0.000387      0.000217      0.000387
```

## Frequencies at the wave vectors that the supercell holds, in THz

(0.333, 0.333, 0.333): 1.43 1.43 3.74

(0.111, 0.444, 0.111): 1.51 1.83 4.00

(0.111, −0.222, −0.222): 1.73 1.73 3.52

(0.000, 0.333, −0.333): 2.00 3.40 3.49

(0.444, 0.444, −0.222): 2.21 2.90 3.95

Further known sources of error: the electrons' incomplete convergence; the form of the fit or interpolation.
